# A search for the first reaction for S38: Ag4B2OF8

Its self-consistent runs, the preliminary ones and those for corrections included. Energies and band edges depend on the cutoff and k-points, and different programs and functionals share no zero
| Program | Functional | Cutoff (eV) | Cell | Å³/atom | k-points | Energy (eV) | Pressure (GPa) | Largest force (eV/Å) |
| --- | --- | --- | --- | --- | --- | --- | --- | --- |
| VASP | r2scan+rvv10 (spin) | 500 | Ag2F1 | 14.834 | 24 | −42.90805 |  | 0.1391 |
| VASP | r2scan+rvv10 | 600 | Ag2F1 | 14.563 | 28 | −42.88066 | 0.032 | 0.0129 |
| VASP | r2scan+rvv10 (spin) | 500 | Ag2F1 | 14.563 | 69 | −42.87838 |  | 0.0071 |
| VASP | r2scan+rvv10 | 500 | Ag2F1 | 14.563 | 69 | −42.87837 |  | 0.0102 |
| VASP | r2scan+rvv10 (spin) | 500 | Ag2F1 | 14.563 | 69 | −42.87837 |  | 0.0152 |
| VASP | r2scan+rvv10 (spin) | 500 | Ag4F2 | 14.563 | 92 | −85.75259 |  | 0.0108 |
| VASP | r2scan+rvv10 | 600 | Ag2F1 | 14.563 | 303 | −42.91054 | −0.033 | 0.0083 |
| VASP | r2scan+rvv10 (spin) | 500 | Ag4O4 | 13.552 | 18 | −99.57934 |  | 0.1103 |
| VASP | r2scan+rvv10 | 600 | Ag4O4 | 13.213 | 18 | −99.66034 | 0.028 | 0.0141 |
| VASP | r2scan+rvv10 | 600 | Ag4O4 | 13.213 | 82 | −99.67556 | 0.003 | 0.0161 |
| VASP | r2scan+rvv10 | 600 | Ag4O4 | 13.213 | 56 | −99.67621 | −0.004 | 0.0181 |
| VASP | r2scan+rvv10 (spin) | 500 | Ag4B4F16 | 11.825 | 10 | −209.75626 |  | 0.1112 |
| VASP | r2scan+rvv10 | 600 | Ag4B4F16 | 11.425 | 6 | −209.84286 | −0.030 | 0.0117 |
| VASP | r2scan+rvv10 | 600 | Ag4B4F16 | 11.425 | 24 | −209.84324 | −0.037 | 0.0128 |
| VASP | r2scan+rvv10 (spin) | 500 | Ag6B12O24 | 9.866 | 8 | −419.52337 |  | 0.3338 |
| VASP | r2scan+rvv10 (spin) | 600 | Ag6B12O24 | 9.762 | 8 | −419.65868 | 0.038 | 0.0097 |
| VASP | r2scan+rvv10 (spin) | 600 | Ag6B12O24 | 9.762 | 21 | −419.65899 | 0.009 | 0.0100 |
| VASP | r2scan+rvv10 | 500 | Ag6B12O24 | 9.762 | 8 | −418.48163 |  | 0.2066 |
| VASP | r2scan+rvv10 (spin) | 500 | Ag6B12O24 | 9.762 | 8 | −419.57639 |  | 0.0138 |
| VASP | r2scan+rvv10 (spin) | 500 | Ag6B12O24 | 9.762 | 8 | −419.55641 |  | 0.0181 |
| VASP | r2scan+rvv10 (spin) | 500 | Ag6B12O24 | 9.762 | 10 | −419.63341 |  | 0.0546 |
| VASP | r2scan+rvv10 (spin) | 600 | Ag6B12O24 | 9.762 | 12 | −419.71757 | −0.011 | 0.0532 |
| VASP | r2scan+rvv10 (spin) | 500 | Ag5F4 | 14.809 | 14 | −114.54464 |  | 0.1505 |
| VASP | r2scan+rvv10 | 600 | Ag5F4 | 14.059 | 25 | −114.72611 | 0.001 | 0.0154 |
| VASP | r2scan+rvv10 (spin) | 500 | Ag5F4 | 14.059 | 58 | −114.65051 |  | 0.0233 |
| VASP | r2scan+rvv10 | 500 | Ag5F4 | 14.059 | 58 | −114.65052 |  | 0.0190 |
| VASP | r2scan+rvv10 (spin) | 500 | Ag5F4 | 14.059 | 58 | −114.65051 |  | 0.0199 |
| VASP | r2scan+rvv10 (spin) | 500 | Ag5F4 | 14.059 | 58 | −114.65052 |  | 0.0220 |
| VASP | r2scan+rvv10 (spin) | 500 | Ag5F4 | 14.059 | 58 | −114.65053 |  | 0.0207 |
| VASP | r2scan+rvv10 (spin) | 500 | Ag10F8 | 14.059 | 62 | −229.32188 |  | 0.0285 |
| VASP | r2scan+rvv10 | 500 | Ag5F4 | 14.059 | 69 | −114.66126 |  | 0.0291 |
| VASP | r2scan+rvv10 (spin) | 500 | Ag5F4 | 14.059 | 58 | −114.65051 |  | 0.0213 |
| VASP | r2scan+rvv10 | 600 | Ag5F4 | 14.059 | 111 | −114.73231 | −0.037 | 0.0230 |
| VASP | r2scan+rvv10 (spin) | 500 | Ag12B12O12F24 | 11.989 | 6 | −581.14119 |  | 0.1477 |
| VASP | r2scan+rvv10 | 600 | Ag12B12O12F24 | 11.343 | 5 | −581.64852 | −0.110 | 0.0361 |
| VASP | r2scan+rvv10 | 600 | Ag12B12O12F24 | 11.343 | 13 | −581.65149 | −0.009 | 0.0353 |
| VASP | r2scan+rvv10 | 600 | C1O2 | 650.000 | 1 | −25.19197 | −0.000 | 0.0064 |
| VASP | r2scan+rvv10 | 600 | C1O2 | 650.000 | 1 | −25.19196 | −0.000 | 0.0066 |
| VASP | r2scan+rvv10 (spin) | 500 | C4O8 | 17.268 | 4 | −101.83379 |  | 0.3835 |
| VASP | r2scan+rvv10 | 600 | C4O8 | 13.412 | 4 | −102.13508 | −0.073 | 0.0234 |
| VASP | r2scan+rvv10 | 600 | C4O8 | 13.446 | 4 | −102.13466 | −0.009 | 0.0005 |
| VASP | r2scan+rvv10 | 600 | C4O8 | 13.446 | 15 | −102.13500 | −0.185 | 0.0004 |
| VASP | r2scan+rvv10 (spin) | 500 | C4O8 | 14.733 | 6 | −102.00402 |  | 0.3249 |
| VASP | r2scan+rvv10 | 600 | C4O8 | 13.441 | 4 | −102.13432 | −0.039 | 0.0099 |
| VASP | r2scan+rvv10 | 600 | C4O8 | 13.441 | 15 | −102.13514 | −0.208 | 0.0097 |
| VASP | r2scan+rvv10 (spin) | 500 | C2O4 | 14.759 | 18 | −50.96311 |  | 0.3321 |
| VASP | r2scan+rvv10 | 600 | C2O4 | 13.429 | 15 | −51.01568 | −0.078 | 0.0307 |
| VASP | r2scan+rvv10 | 600 | C2O4 | 13.429 | 60 | −51.01582 | −0.233 | 0.0301 |
| VASP | r2scan+rvv10 (spin) | 500 | Ag4C2O6 | 12.613 | 16 | −139.72396 |  | 0.2112 |
| VASP | r2scan+rvv10 | 600 | Ag4C2O6 | 12.113 | 16 | −139.86158 | −0.072 | 0.0360 |
| VASP | r2scan+rvv10 | 600 | Ag4C2O6 | 12.113 | 64 | −139.86215 | −0.115 | 0.0359 |
| VASP | r2scan+rvv10 | 600 | Ag4C2O6 | 12.113 | 54 | −139.86196 | −0.116 | 0.0356 |
| VASP | r2scan+rvv10 (spin) | 500 | Ag8O8 | 13.452 | 6 | −199.15642 |  | 0.1391 |
| VASP | r2scan+rvv10 | 600 | Ag8O8 | 13.145 | 6 | −199.32235 | 0.069 | 0.0149 |
| VASP | r2scan+rvv10 | 600 | Ag8O8 | 13.145 | 24 | −199.31481 | 0.074 | 0.0135 |
| VASP | r2scan+rvv10 | 600 | Ag8O8 | 13.145 | 20 | −199.31522 | 0.069 | 0.0143 |
